# Charges and bonding: YbVPSe2NO13, polymorph S15

The nominal charges in YbVPSe2NO13 are Yb +3, V +5, P +5, Se +4, N +5 and O -2.

Charges and bonding of YbVPSe2NO13 in polymorph S15
Structure: S15 (P1), 19 atoms
Spins: parallel, as relaxed; U − J: Yb 5.1 eV, as calculated in VASP for this composition, chosen within the range tried to match HSE06's moment
Method: Bader basins of the density in r²SCAN+U with rVV10, by critic2

Bader charges (e) and basin volumes (Å³), as each element's mean (± is the change with lighter settings and to HSE06, and at least 0.01)
Yb: +2.32 ± 0.03, nominal charge +3, volume 12.5
V: +2.31 ± 0.07, nominal charge +5, volume 6.6
P: +3.76 ± 0.02, nominal charge +5, volume 2.9
Se: +2.09 ± 0.04, nominal charge +4, volume 14.3
N: +0.99 ± 0.01, nominal charge +5, volume 5.0
O: -1.04 ± 0.01, nominal charge -2, volume 13.4, sites from -1.48 to -0.54
Nominal charges are assumed with the formula, for every polymorph alike, and need not be this structure's oxidation states

Hirshfeld charges (e), as each element's mean
Yb +0.75, V +0.51, P +0.43, Se +0.56, N +0.27, O -0.24

Least density on the line between neighbours (e/Å³), as a mean, with their mean distance and the ELF there
N–O: 3.30 at 1.25 Å, ELF 0.86
P–O: 1.50 at 1.54 Å, ELF 0.79
Se–O: 1.35 at 1.73 Å, ELF 0.74
V–O: 1.03 at 1.84 Å, ELF 0.25
Yb–O: 0.31 at 2.41 Å, ELF 0.09

Range of the smooth density's electrostatic energy at the nuclei, among each element's sites (eV; not core levels: no exchange, correlation or one-centre terms)
Yb 0.00, V 0.00, P 0.00, Se 0.09, N 0.00, O 1.78

Moments of 0.1 μB or more, in spheres (radii Yb 1.02 Å; the spin outside is missed, so projected moments can be larger)
Yb +0.99

Wall time and hardware
r²SCAN+rVV10+U, self-consistent (for the charges; the 2 passes that it took to settle the electrons), in VASP at 600 eV, 19 atoms of S15 (P1), 42 k-points, 90 bands: 7368 s on 16 CPU cores (AMD EPYC)
r²SCAN+rVV10+U, ELF of converged orbitals (for the charges), in VASP at 600 eV, 19 atoms of S15 (P1), 42 k-points, 92 bands: 9 s on 16 CPU cores (AMD EPYC)
r²SCAN+U, self-consistent (for the charges' error bars), in VASP at 500 eV, 19 atoms of S15 (P1), 8 k-points, 90 bands: 102 s on 16 CPU cores (AMD EPYC)
HSE06, self-consistent from converged r²SCAN+U orbitals (for the charges' error bars), in VASP at 500 eV, 19 atoms of S15 (P1), 8 k-points, 78 bands: 598 s on 16 CPU cores (AMD EPYC)
Bader basins in critic2, 19 atoms of S15 (P1), grid 80×108×108: 2.6 s with 16 CPU threads (AMD EPYC)
Hirshfeld charges in critic2, 19 atoms of S15 (P1), grid 80×108×108: 5.3 s with 16 CPU threads (AMD EPYC)
